# Phonons of YAuBr6 in DFT: KY6AgAuBr21

Calculated with VASP (r²SCAN+rVV10) and phonopy.

## The displacements

| Run | Atom | Displacement (Å) | Energy above the undisplaced cell (meV) | Restoring force over displacement (eV/Å²) | Electronic steps |
| --- | --- | --- | --- | --- | --- |
| 1 | Br 1 | 0.0069 0.0119 0.0145 | 2.12 | 10.241 | 16 |
| 2 | Br 1 | −0.0128 0.0153 −0.0000 | 0.33 | 1.721 | 16 |
| 3 | Br 1 | −0.0161 −0.0037 0.0113 | 0.73 | 3.662 | 18 |
| 4 | Br 4 | 0.0069 0.0119 0.0145 | 1.37 | 6.142 | 16 |
| 5 | Br 4 | −0.0128 0.0153 −0.0000 | 1.41 | 6.794 | 17 |
| 6 | Br 4 | −0.0161 −0.0037 0.0113 | 1.26 | 5.819 | 16 |
| 7 | Br 10 | 0.0069 0.0119 0.0145 | 0.74 | 3.549 | 16 |
| 8 | Br 10 | −0.0128 0.0153 −0.0000 | 1.35 | 6.792 | 18 |
| 9 | Br 10 | −0.0161 −0.0037 0.0113 | 1.81 | 9.907 | 16 |
| 10 | Br 16 | 0.0069 0.0119 0.0145 | 0.70 | 3.485 | 18 |
| 11 | Br 16 | −0.0128 0.0153 −0.0000 | 1.04 | 5.353 | 23 |
| 12 | Br 16 | −0.0161 −0.0037 0.0113 | 0.81 | 4.428 | 17 |
| 13 | Br 25 | 0.0069 0.0119 0.0145 | 0.83 | 4.154 | 17 |
| 14 | Br 25 | −0.0128 0.0153 −0.0000 | 1.09 | 5.195 | 17 |
| 15 | Br 25 | −0.0161 −0.0037 0.0113 | 0.66 | 3.143 | 27 |
| 16 | Br 28 | 0.0069 0.0119 0.0145 | 1.62 | 7.328 | 40 |
| 17 | Br 28 | −0.0128 0.0153 −0.0000 | 0.52 | 3.283 | 18 |
| 18 | Br 28 | −0.0161 −0.0037 0.0113 | 1.24 | 6.340 | 18 |
| 19 | Y 37 | 0.0069 0.0119 0.0145 | 1.39 | 7.223 | 18 |
| 20 | Y 37 | −0.0128 0.0153 −0.0000 | 1.41 | 7.469 | 17 |
| 21 | Y 37 | −0.0161 −0.0037 0.0113 | 1.27 | 6.536 | 18 |
| 22 | Au 43 | 0.0069 0.0119 0.0145 | 4.29 | 21.447 | 16 |
| 23 | Au 43 | −0.0128 0.0153 −0.0000 | 2.86 | 14.299 | 16 |
| 24 | Au 43 | −0.0161 −0.0037 0.0113 | 3.30 | 16.505 | 16 |
| 25 | Au 46 | 0.0069 0.0119 0.0145 | 4.16 | 20.830 | 18 |
| 26 | Au 46 | −0.0128 0.0153 −0.0000 | 2.63 | 13.194 | 17 |
| 27 | Au 46 | −0.0161 −0.0037 0.0113 | 3.72 | 18.647 | 15 |
| 28 | Br 1 | −0.0069 −0.0119 −0.0145 | 2.17 | 11.185 | 18 |
| 29 | Br 1 | 0.0128 −0.0153 0.0000 | 0.36 | 1.721 | 18 |
| 30 | Br 1 | 0.0161 0.0037 −0.0113 | 0.65 | 3.415 | 18 |
| 31 | Br 4 | −0.0069 −0.0119 −0.0145 | 1.13 | 6.373 | 17 |
| 32 | Br 4 | 0.0128 −0.0153 0.0000 | 1.38 | 7.155 | 18 |
| 33 | Br 4 | 0.0161 0.0037 −0.0113 | 1.14 | 6.151 | 18 |
| 34 | Br 10 | −0.0069 −0.0119 −0.0145 | 0.72 | 3.764 | 17 |
| 35 | Br 10 | 0.0128 −0.0153 0.0000 | 1.30 | 6.458 | 16 |
| 36 | Br 10 | 0.0161 0.0037 −0.0113 | 2.01 | 9.195 | 17 |
| 37 | Br 16 | −0.0069 −0.0119 −0.0145 | 0.70 | 3.498 | 18 |
| 38 | Br 16 | 0.0128 −0.0153 0.0000 | 1.04 | 4.936 | 18 |
| 39 | Br 16 | 0.0161 0.0037 −0.0113 | 0.92 | 4.245 | 16 |
| 40 | Br 25 | −0.0069 −0.0119 −0.0145 | 0.79 | 4.021 | 15 |
| 41 | Br 25 | 0.0128 −0.0153 0.0000 | 1.03 | 5.426 | 17 |
| 42 | Br 25 | 0.0161 0.0037 −0.0113 | 0.62 | 3.266 | 17 |
| 43 | Br 28 | −0.0069 −0.0119 −0.0145 | 1.37 | 7.641 | 40 |
| 44 | Br 28 | 0.0128 −0.0153 0.0000 | 0.79 | 3.264 | 18 |
| 45 | Br 28 | 0.0161 0.0037 −0.0113 | 1.25 | 6.057 | 18 |
| 46 | Y 37 | −0.0069 −0.0119 −0.0145 | 1.50 | 7.236 | 17 |
| 47 | Y 37 | 0.0128 −0.0153 0.0000 | 1.57 | 7.455 | 18 |
| 48 | Y 37 | 0.0161 0.0037 −0.0113 | 1.35 | 6.634 | 17 |
| 49 | Au 43 | −0.0069 −0.0119 −0.0145 | 4.29 | 21.454 | 17 |
| 50 | Au 43 | 0.0128 −0.0153 0.0000 | 2.86 | 14.295 | 17 |
| 51 | Au 43 | 0.0161 0.0037 −0.0113 | 3.30 | 16.507 | 16 |
| 52 | Au 46 | −0.0069 −0.0119 −0.0145 | 4.16 | 20.830 | 17 |
| 53 | Au 46 | 0.0128 −0.0153 0.0000 | 2.63 | 13.197 | 16 |
| 54 | Au 46 | 0.0161 0.0037 −0.0113 | 3.72 | 18.658 | 16 |

## The run that the report quotes

```
DAV:  10    -0.943532313847E+03    0.46126E-03   -0.15634E-02  6584   0.353E-01    0.196E+00
DAV:  11    -0.943531768821E+03    0.54503E-03   -0.10481E-03  7008   0.103E-01    0.136E+00
DAV:  12    -0.943530893235E+03    0.87559E-03   -0.38161E-03  6504   0.174E-01    0.139E-01
DAV:  13    -0.943530958551E+03   -0.65316E-04   -0.73441E-04  6272   0.760E-02    0.711E-02
DAV:  14    -0.943530965317E+03   -0.67661E-05   -0.34937E-05  6200   0.214E-02    0.102E-01
DAV:  15    -0.943530961673E+03    0.36440E-05   -0.39524E-06  3648   0.100E-02    0.507E-02
DAV:  16    -0.943530960924E+03    0.74937E-06   -0.11199E-05  5016   0.894E-03
   1 F= -.94353096E+03 E0= -.94353096E+03  d E =-.216573E-15
```

```
  FREE ENERGIE OF THE ION-ELECTRON SYSTEM (eV)
  ---------------------------------------------------
  free  energy   TOTEN  =      -943.53096092 eV

  energy  without entropy=     -943.53096092  energy(sigma->0) =     -943.53096092
 POSITION                                       TOTAL-FORCE (eV/Angst)
 -----------------------------------------------------------------------------------
     -0.71627      4.33854      5.62503         0.030199      0.011314     -0.011702
    -11.62885     10.53843     13.25040         0.000423      0.001196     -0.002608
     -7.98983      4.33197      5.62811        -0.000042      0.000977     -0.001973
     -6.56388      8.69060      5.62844        -0.001090     -0.001524     -0.008137
    -10.18387      6.17872     13.25786         0.000045     -0.002032     -0.007870
     -6.54486     -0.02775      5.63557        -0.000149     -0.002298     -0.007822
     -7.98771      3.71576      9.61922         0.000642      0.001640      0.007689
     -8.00673     12.43411      9.61209         0.000847      0.001914      0.007632
     -4.36771      6.22764      1.98980        -0.000302      0.002415      0.007359
      0.32489      2.55661      2.77075         0.149443     -0.037628     -0.067168
    -10.58768      8.75650     10.39612        -0.004420     -0.004792      0.004723
     -3.31413      8.76307     10.39304        -0.004671     -0.004472      0.004470
    -14.87647      9.84975     12.47691         0.004061      0.005150     -0.004550
    -11.23746      3.64329      4.85462         0.004329      0.004825     -0.004308
     -3.96390      3.64986      4.85154         0.145255     -0.023696     -0.070255
     -9.26353     10.10838      7.27667        -0.001592     -0.002239      0.002306
     -1.98997     10.11495      7.27359        -0.001285     -0.001342      0.001618
     -9.24451      1.39004      7.28380        -0.002255     -0.001981      0.002284
     -5.28806      2.29798      7.97099         0.001144      0.000650     -0.001175
     -5.30707     11.01632      7.96386         0.002093      0.001306     -0.001859
    -12.56161      2.29141      7.97407         0.001784      0.000449     -0.001218
    -13.83531      8.06782      9.62264        -0.000575     -0.001352      0.003277
     -6.56175      8.07439      9.61955        -0.000111     -0.001129      0.002668
     -2.92274      1.86793      1.99726         0.029568      0.008956     -0.006392
      1.97511      5.75574      7.28223         0.005886     -0.001791     -0.000112
    -12.57201      5.74260      7.28839         0.000727     -0.002583     -0.000036
     -5.29845      5.74917      7.28531         0.000847      0.001312      0.001879
     -3.31908      7.99990      4.84745        -0.007031      0.002962     -0.008379
     -6.93908      5.48803     12.47687        -0.007480      0.002757     -0.007902
    -10.59264      7.99333      4.85053        -0.007424      0.002587     -0.008104
    -11.23250      4.40646     10.40022         0.006766     -0.002617      0.008510
     -3.95894      4.41303     10.39714         0.006724     -0.002454      0.008694
     -7.61251      6.91833      2.77080         0.007138     -0.002246      0.008213
    -16.52669      6.65062      7.96543        -0.000961      0.004874      0.002440
     -9.25314      6.65719      7.96235        -0.001072      0.001020      0.000557
     -1.97958      6.66376      7.95927         0.004154      0.001767      0.000470
    -11.54797      8.37798      7.62435        -0.000323      0.006397     -0.000382
     -4.27441      8.38455      7.62126        -0.003934      0.003018      0.002186
    -11.52895     -0.34036      7.63147        -0.007170     -0.002410     -0.011815
     -3.00361      4.02838      7.62332        -0.003489     -0.009723     -0.015048
     -3.02263     12.74672      7.61619         0.000026     -0.004246     -0.000931
    -10.27717      4.02181      7.62640         0.003628     -0.000873     -0.003543
     -5.46579      7.45912      3.80912         0.001030     -0.001861      0.000479
     -9.08579      4.94724     11.43854         0.000210      0.000233      0.000484
     -5.44678     -1.25922      3.81625         0.000127      0.000160      0.000540
     -1.80341      3.10695      3.79987        -0.351902      0.047994      0.175459
    -12.73208      9.30313     11.43652         0.000009     -0.000267     -0.000349
     -9.09306      3.09666      3.81423         0.000175     -0.000319     -0.000304
 -----------------------------------------------------------------------------------
    total drift:                               -0.000270     -0.000036      0.000050
```

## Frequencies at the wave vectors that the supercell holds, in THz

(0.333, 0.333, 0.333): 0.43 0.58 0.70 0.86 1.04 1.13 1.29 1.37 1.50 1.70 1.74 1.95 2.11 2.18 2.21 2.28 2.35 2.52 2.72 2.74 2.87 2.91 2.95 3.04 3.22 3.33 3.47 3.59 3.71 3.83 4.03 4.09 4.49 4.56 4.73 4.83 5.14 5.44 5.53 5.70 5.73 5.86 6.18 6.21 7.34 7.38 7.48 7.51

Further known sources of error: the electrons' incomplete convergence; the phonons' missing dipole–dipole term.
